# Self-consistent phonons for F1-1: Zn5SbSe4SCl3

Its self-consistent runs, the preliminary ones and those for corrections included. Energies and band edges depend on the cutoff and k-points, and different programs and functionals share no zero. A gap that is reported also takes in k-points off these meshes
| Program | Functional | Cutoff (eV) | Cell | Å³/atom | k-points | Energy (eV) | Band edges on its mesh (eV) | Pressure (GPa) | Largest force (eV/Å) |
| --- | --- | --- | --- | --- | --- | --- | --- | --- | --- |
| Our DFT code | r2scan+rvv10 | 500 | Zn5Sb1Se4S1Cl3 | 23.442 | 12 | −49193.56064 | 5.9952 7.5281 | −0.099 | 0.0329 |
| Our DFT code | r2scan+rvv10 | 500 | Zn5Sb1Se4S1Cl3 | 23.421 | 12 | −49193.56123 | 6.0046 7.5532 | −0.000 | 0.0005 |
| Our DFT code | r2scan+rvv10 | 500 | Zn5Sb1Se4S1Cl3 | 23.418 | 41 | −49193.56472 | 6.0149 7.6052 | 0.001 | 0.0031 |
| Our DFT code | r2scan+rvv10 | 500 | Zn5Sb1Se4S1Cl3 | 23.418 | 16 | −49193.56542 | 6.0151 7.7633 | 0.001 | 0.0078 |
| Our DFT code | r2scan+rvv10 | 500 | Zn20Sb4Se16S4Cl12 | 23.791 | 4 | −196771.49010 | 5.8218 7.4227 | −0.255 | 1.6473 |
| Our DFT code | r2scan+rvv10 | 500 | Zn20Sb4Se16S4Cl12 | 23.791 | 4 | −196771.93001 | 5.9307 7.5482 | 0.115 | 1.6578 |
| Our DFT code | r2scan+rvv10 | 500 | Zn20Sb4Se16S4Cl12 | 23.791 | 4 | −196772.00400 | 5.9402 7.5680 | 0.006 | 1.4777 |
| Our DFT code | r2scan+rvv10 | 500 | Zn20Sb4Se16S4Cl12 | 23.791 | 4 | −196771.85395 | 5.8111 7.3484 | −0.746 | 2.0792 |
| Our DFT code | r2scan+rvv10 | 500 | Zn20Sb4Se16S4Cl12 | 23.791 | 4 | −196771.53704 | 5.6888 7.2471 | 0.225 | 1.7442 |
| Our DFT code | r2scan+rvv10 | 500 | Zn20Sb4Se16S4Cl12 | 23.791 | 4 | −196771.65059 | 5.9507 7.4496 | 0.153 | 2.1017 |
| Our DFT code | r2scan+rvv10 | 500 | Zn20Sb4Se16S4Cl12 | 23.791 | 4 | −196772.04420 | 5.7504 7.2663 | −0.289 | 1.4746 |
| Our DFT code | r2scan+rvv10 | 500 | Zn20Sb4Se16S4Cl12 | 23.791 | 4 | −196772.16314 | 5.8289 7.3724 | −0.028 | 1.8700 |
| Our DFT code | r2scan+rvv10 | 500 | Zn20Sb4Se16S4Cl12 | 23.791 | 4 | −196772.31574 | 5.7291 7.2003 | −0.317 | 1.5042 |
| Our DFT code | r2scan+rvv10 | 500 | Zn20Sb4Se16S4Cl12 | 23.791 | 4 | −196771.71119 | 5.9096 7.5286 | −0.636 | 1.5611 |
| Our DFT code | r2scan+rvv10 | 500 | Zn20Sb4Se16S4Cl12 | 23.791 | 4 | −196771.66965 | 5.9314 7.3430 | −0.674 | 2.3289 |
| Our DFT code | r2scan+rvv10 | 500 | Zn20Sb4Se16S4Cl12 | 23.791 | 4 | −196771.35637 | 5.9098 7.4367 | −0.338 | 2.0012 |
| Our DFT code | r2scan+rvv10 | 500 | Zn20Sb4Se16S4Cl12 | 23.791 | 4 | −196771.91076 | 5.7560 7.3599 | −0.158 | 2.1558 |
| Our DFT code | r2scan+rvv10 | 500 | Zn20Sb4Se16S4Cl12 | 23.791 | 4 | −196771.60610 | 6.0142 7.5033 | −0.499 | 1.7597 |
